# Thermal expansion and heat capacity: Tb2H5Cl, polymorph S6

The nominal charges in Tb2H5Cl are Tb +3, H -1 and Cl -1.

Thermal expansion and heat capacity of polymorph S6, from harmonic phonons in the learned potential
| At 300 K | Value | Error bar | The bar covers |
| --- | --- | --- | --- |
| Volume expansion, first order (10⁻⁶/K) | 25.0 | ±3.7 | supercell, mesh and strain; the two theories |
| Volume expansion, quasi-harmonic over volume (10⁻⁶/K) | 21.4 | ±3.7 | the two theories; the fit's range |
| Grüneisen parameter, αBV/Cv | 0.62 | ±0.09 | supercell, mesh and strain; the two theories |
| Cp (J/(K mol of atoms)) | 12.69 | ±0.02 | supercell, mesh and strain; the expansion's bar |
| Vibrational entropy (J/(K mol of atoms)) | 15.21 | ±0.01 | supercell, mesh and strain |
| Static bulk modulus (GPa) | 43.6 | ±0.1 | supercell, mesh and strain |
| Bulk modulus, quasi-harmonic over volume (GPa) | 43.4 | ±0.4 | the fit's range |
| Cp (J/(g K)) | 0.283 | ±0.001 | supercell, mesh and strain; the expansion's bar |
| Debye temperature of the hot limit, from the mean square frequency (K) | 1566 | not calculated | nothing |

Linear expansion of S6 at 300 K, to first order (10⁻⁶/K)
| Run | Along a | Along b | Along c | Least principal value | Middle | Greatest |
| --- | --- | --- | --- | --- | --- | --- |
| Main | 6.9 | 6.9 | 11.2 | 6.9 | 6.9 | 11.2 |
| Repeated with other settings | 7.0 | 7.0 | 11.8 | 7.0 | 7.0 | 11.8 |

Against temperature
| T (K) | Volume expansion, first order (10⁻⁶/K) | Volume expansion, quasi-harmonic over volume (10⁻⁶/K) | Cp, first order (J/(g K)) | Bulk modulus, quasi-harmonic over volume (GPa) |
| --- | --- | --- | --- | --- |
| 100 | 15.5 | 14.2 | 0.151 | 43.9 |
| 200 | 20.7 | 18.5 | 0.222 | 43.6 |
| 300 | 25.0 | 21.4 | 0.283 | 43.4 |
| 400 | 29.2 | 23.8 | 0.342 | 43.3 |
| 600 | 35.5 | 25.8 | 0.428 | 43.5 |
| 900 | 40.4 | none | 0.497 | none |

Sources of the error bar on the first-order volume expansion of S6, added in quadrature
| Source | Arithmetic | Change (10⁻⁶/K) |
| --- | --- | --- |
| supercell, mesh and strain | 25.78 − 24.98 | 0.80 |
| the two theories | 21.41 − 24.98 | −3.57 |

Limits and warnings
No bar covers anharmonicity beyond the quasi-harmonic level or the functional's error.
With the force constants interpolated between the supercell's own wave vectors, S6 has imaginary modes down to 6.95i THz, which are left out of any sum that meets them. At q = (1/3, −1/3, 0) in the conventional cell's reciprocal axes, interpolation gives 6.95i THz, and a supercell that holds that wave vector gives 6.91i THz. So the structure may distort when cold, and values that hang on the lowest modes are unsure.
For Tb in S6 42% of the rms force isn't harmonic at 100 K, so that element's motion is rough from there.
No separate long-range electric term is added to the phonons, so the splitting of longitudinal from transverse optical modes is missing at Γ and rough near it.
Values above room temperature assume that the phase survives.

Wall time and hardware
The relaxation and the phonons at rest, under strain and at each volume, with their tests, in the learned potential, for S6 (64 atoms in the cell): 329 s on one H100 and 20 CPU cores, both shared with up to five other calculations.


The route over volume fits a parabola to the phonons' free energy and entropy. On the same volumes, other polynomials give:
| T (K) | Fit | Volume expansion (10⁻⁶/K) | Bulk modulus (GPa) |
| --- | --- | --- | --- |
| 300 | Parabola, as above | 21.4 | 43.4 |
| 300 | Cubic | 20.9 | 45.9 |
| 300 | Quartic | 19.9 | 50.0 |
So these quasi-harmonic values hang on the fit's order, which no bar covers. The higher orders also follow the noise more, so they
  don't replace the parabola's.